# A pull to the peak of the stress for S10: K4TaNbVSbO12

Its self-consistent runs, the preliminary ones and those for corrections included. Energies and band edges depend on the cutoff and k-points, and different programs and functionals share no zero. A gap that is reported also takes in k-points off these meshes
| Program | Functional | Cutoff (eV) | Cell | Å³/atom | k-points | Energy (eV) | Band edges on its mesh (eV) | Pressure (GPa) | Largest force (eV/Å) |
| --- | --- | --- | --- | --- | --- | --- | --- | --- | --- |
| Our DFT code | r2scan+rvv10 | 500 | K12Ta3Nb3V3Sb3O36 | 12.336 | 10 | −110767.63498 | 8.1425 10.6837 | −0.004 | 0.0049 |
| Our DFT code | r2scan+rvv10 | 500 | K12Ta3Nb3V3Sb3O36 | 12.336 | 42 | −110767.63618 | 8.1269 10.6838 | −0.003 | 0.0048 |
| Our DFT code | r2scan+rvv10 | 500 | K12Ta3Nb3V3Sb3O36 | 12.390 | 13 | −110767.55495 | 8.0667 10.5496 | −0.899 | 0.0019 |
| Our DFT code | r2scan+rvv10 | 500 | K12Ta3Nb3V3Sb3O36 | 12.514 | 13 | −110767.49523 | 7.9265 10.4281 | −2.490 | 0.0013 |
| Our DFT code | r2scan+rvv10 | 500 | K12Ta3Nb3V3Sb3O36 | 12.514 | 13 | −110767.49693 | 7.9246 10.4107 | −2.475 | 0.0009 |
| Our DFT code | r2scan+rvv10 | 500 | K12Ta3Nb3V3Sb3O36 | 12.389 | 13 | −110767.49827 | 8.0682 10.5494 | −0.854 | 0.0019 |
| Our DFT code | r2scan+rvv10 | 500 | K12Ta3Nb3V3Sb3O36 | 12.389 | 13 | −110767.50673 | 8.0689 10.5518 | −0.870 | 0.0007 |
| Our DFT code | r2scan+rvv10 | 500 | K12Ta3Nb3V3Sb3O36 | 12.389 | 13 | −110767.50786 | 8.0665 10.5543 | −0.843 | 0.0013 |
| Our DFT code | r2scan+rvv10 | 500 | K12Ta3Nb3V3Sb3O36 | 12.409 | 13 | −110767.55606 | 8.0443 10.5292 | −1.154 | 0.0017 |
| Our DFT code | r2scan+rvv10 | 500 | K12Ta3Nb3V3Sb3O36 | 12.622 | 13 | −110766.83142 | 7.8257 10.2044 | −2.079 | 0.0080 |
| Our DFT code | r2scan+rvv10 | 500 | K12Ta3Nb3V3Sb3O36 | 12.624 | 13 | −110766.83270 | 7.8244 10.2044 | −2.102 | 0.0027 |
| Our DFT code | r2scan+rvv10 | 500 | K12Ta3Nb3V3Sb3O36 | 12.481 | 13 | −110767.35586 | 7.9563 10.4026 | −1.676 | 0.0073 |
| Our DFT code | r2scan+rvv10 | 500 | K12Ta3Nb3V3Sb3O36 | 12.480 | 13 | −110767.35619 | 7.9572 10.4035 | −1.662 | 0.0089 |
| Our DFT code | r2scan+rvv10 | 500 | K12Ta3Nb3V3Sb3O36 | 12.550 | 13 | −110767.10864 | 7.8702 10.3029 | −1.915 | 0.0057 |
| Our DFT code | r2scan+rvv10 | 500 | K12Ta3Nb3V3Sb3O36 | 12.551 | 13 | −110767.10869 | 7.8689 10.3011 | −1.931 | 0.0062 |
| Our DFT code | r2scan+rvv10 | 500 | K12Ta3Nb3V3Sb3O36 | 12.622 | 13 | −110766.83266 | 7.8247 10.2064 | −2.079 | 0.0100 |
| Our DFT code | r2scan+rvv10 | 500 | K12Ta3Nb3V3Sb3O36 | 12.691 | 13 | −110766.54029 | 7.7847 10.1175 | −2.130 | 0.0072 |
| Our DFT code | r2scan+rvv10 | 500 | K12Ta3Nb3V3Sb3O36 | 12.695 | 13 | −110766.54040 | 7.7814 10.1148 | −2.181 | 0.0012 |
| Our DFT code | r2scan+rvv10 | 500 | K12Ta3Nb3V3Sb3O36 | 12.768 | 13 | −110766.24154 | 7.7332 10.0306 | −2.202 | 0.0047 |
| Our DFT code | r2scan+rvv10 | 500 | K12Ta3Nb3V3Sb3O36 | 12.840 | 13 | −110765.94460 | 7.6823 9.9483 | −2.162 | 0.0061 |
| Our DFT code | r2scan+rvv10 | 500 | K12Ta3Nb3V3Sb3O36 | 12.911 | 13 | −110765.65673 | 7.6277 9.8675 | −2.067 | 0.0088 |
